# Adsorption in HSE06 for F1-1: Er3Bi8Sb

Its self-consistent runs, the preliminary ones and those for corrections included. Energies and band edges depend on the cutoff and k-points, and different programs and functionals share no zero. A gap that is reported also takes in k-points off these meshes
| Program | Functional | Cutoff (eV) | Cell | Å³/atom | k-points | Energy (eV) | Band edges on its mesh (eV) | Pressure (GPa) | Largest force (eV/Å) |
| --- | --- | --- | --- | --- | --- | --- | --- | --- | --- |
| Our DFT code | pbesol (4f in the core) | 500 | Er6Bi16Sb2 | 30.759 | 9 | −258518.41285 |  | −1.079 | 0.1544 |
| Our DFT code | pbesol (4f in the core) | 500 | Er6Bi16Sb2 | 29.798 | 20 | −258518.55615 |  | 0.007 | 0.0031 |
| Our DFT code | pbesol (4f in the core) | 500 | Er6Bi16Sb2 | 29.804 | 20 | −258518.55617 |  | −0.000 | 0.0005 |
| Our DFT code | pbesol (4f in the core) | 500 | Er6Bi16Sb2 | 29.814 | 46 | −258518.58601 |  | −0.001 | 0.0089 |
| Our DFT code | pbesol (4f in the core) | 500 | Er6Bi16Sb2 | 54.261 | 15 | −258515.31074 |  | −0.178 | 0.3929 |
| Our DFT code | pbesol (4f in the core) | 500 | Er6Bi16Sb2 | 54.261 | 15 | −258515.33261 |  | −0.088 | 0.3494 |
| Our DFT code | pbesol (4f in the core) | 500 | Er12Bi32Sb4O1 | 53.153 | 4 | −517594.21746 |  | −0.221 | 0.7156 |
| Our DFT code | pbesol (4f in the core) | 500 | Er12Bi32Sb4 | 54.261 | 4 | −517030.72173 |  | −0.087 | 0.3179 |
| Our DFT code | pbesol (4f in the core) | 500 | Er12Bi32Sb4O1 | 53.153 | 5 | −517594.35578 |  | −0.028 | 0.3857 |
| Our DFT code | pbesol (4f in the core) | 500 | Er12Bi32Sb4 | 54.261 | 4 | −517030.70606 |  | −0.096 | 0.3139 |
| Our DFT code | pbesol (4f in the core) | 500 | Er12Bi32Sb4O1 | 53.153 | 11 | −517594.32360 |  | −0.020 | 0.3860 |
| Our DFT code | pbesol (4f in the core) | 500 | Er12Bi32Sb4 | 54.261 | 9 | −517030.67224 |  | −0.086 | 0.3421 |
| Our DFT code | pbesol (4f in the core) | 500 | Er12Bi32Sb4 | 54.261 | 5 | −517030.70697 |  | −0.097 | 0.3393 |
| Our DFT code | pbesol (4f in the core) | 500 | Er12Bi32Sb4C1O1 | 52.090 | 4 | −517837.94876 |  | −0.125 | 1.1433 |
| Our DFT code | pbesol (4f in the core) | 500 | Er12Bi32Sb4C1O1 | 52.090 | 5 | −517838.08257 |  | −0.033 | 0.3324 |
| Our DFT code | pbesol (4f in the core) | 500 | Er12Bi32Sb4C1O1 | 52.090 | 11 | −517838.04935 |  | −0.026 | 0.3324 |
| Our DFT code | pbesol (4f in the core) | 500 | Er12Bi32Sb4 | 54.261 | 5 | −517030.70811 |  | −0.099 | 0.3355 |
| Our DFT code | pbesol | 500 | O1H2 | 650.000 | 1 | −592.14845 | −7.1168 −0.8350 | −0.000 | 0.0027 |
| Our DFT code | pbesol | 500 | H2 | 975.000 | 1 | −31.22201 | −10.1241 −0.0913 | −0.000 | 0.0100 |
| Our DFT code | pbesol | 500 | O1C1 | 975.000 | 1 | −805.43354 | −8.8722 −1.9382 | 0.000 | 0.0041 |
| Our DFT code | hse06+d4 (4f in the core) | 420 | Er12Bi32Sb4 | 54.261 | 4 | −414736.12727 |  |  | 0.4514 |
| Our DFT code | hse06+d4 (4f in the core) | 420 | Er12Bi32Sb4O1 | 53.153 | 4 | −415272.66126 |  |  | 0.5562 |
| Our DFT code | pbesol (4f in the core) | 500 | Er12Bi32Sb4O1 | 53.153 | 4 | −517594.37587 |  |  | 0.3800 |
| Our DFT code | pbesol (4f in the core) | 500 | Er12Bi32Sb4O1 | 53.153 | 11 | −517594.32360 |  |  | 0.3860 |
| Our DFT code | pbesol (4f in the core) | 500 | Er12Bi32Sb4 | 54.261 | 4 | −517030.72173 |  |  | 0.3179 |
| Our DFT code | pbesol (4f in the core) | 500 | Er12Bi32Sb4 | 54.261 | 9 | −517030.67224 |  |  | 0.3421 |
| Our DFT code | hse06+d4 | 420 | O1H2 | 650.000 | 1 | −565.74098 | −8.6028 −0.6349 |  | 0.6699 |
| Our DFT code | hse06+d4 | 420 | H2 | 975.000 | 1 | −31.79347 | −11.4718 −0.0809 |  | 0.4804 |
| Our DFT code | hse06+d4 (spin) | 420 | O1 | 1950.000 | 1 | −528.57017 |  |  | 0.0000 |
| Our DFT code | hse06+d4 (4f in the core) | 420 | Er12Bi32Sb4C1O1 | 52.090 | 4 | −415496.60119 |  |  | 0.4857 |
| Our DFT code | pbesol (4f in the core) | 500 | Er12Bi32Sb4C1O1 | 52.090 | 4 | −517838.12098 |  |  | 0.3228 |
| Our DFT code | pbesol (4f in the core) | 500 | Er12Bi32Sb4C1O1 | 52.090 | 11 | −517838.04935 |  |  | 0.3324 |
| Our DFT code | hse06+d4 | 420 | O1C1 | 975.000 | 1 | −758.97544 | −10.1778 −1.1239 |  | 0.4551 |
